# The study of a defect for S479: CsPoF3

Its other runs
| Program | Run | Functional | Cutoff or basis | Atoms | k-mesh | Charge | Energy (eV) | Levels round the gap (eV) |
| --- | --- | --- | --- | --- | --- | --- | --- | --- |
| VASP | supercell | pbesol | 300 eV | 80 | one point |  | −337.84596 | 1.213 1.255 3.624 3.702 |
| VASP | supercell | pbesol | 300 eV | 79 | one point | +1 | −334.77117 | 1.223 1.243 3.349 3.619 |
| VASP | supercell | pbesol | 300 eV | 79 | one point | +1 | −334.79193 | 1.237 1.274 3.447 3.610 |
| VASP | supercell | pbesol | 300 eV | 79 | one point | +1 | −335.41493 | 1.237 1.274 3.442 3.604 |
| VASP | supercell | pbesol | 300 eV | 79 | one point | -1 | −329.69541 | 1.663 2.520 3.569 3.637 |
| VASP | supercell | pbesol | 300 eV | 79 | one point | +1 | −335.40350 | 1.216 1.255 3.451 3.597 |
| VASP | supercell | pbesol | 300 eV | 79 | one point |  | −332.38572 | 1.239 2.603 3.586 3.688; 1.193 1.281 3.062 3.593 |
| VASP | supercell | pbesol | 300 eV | 79 | one point |  | −332.35585 | 1.175 2.354 3.629 3.686; 1.183 1.206 2.829 3.635 |
| VASP | supercell | pbesol | 300 eV | 79 | one point |  | −332.38498 | 1.230 2.602 3.591 3.682; 1.206 1.268 3.061 3.601 |
| VASP | supercell | r2scan+rvv10 | 420 eV | 80 | one point |  | −1660.16406 | 0.858 0.868 3.714 3.773 |
| VASP | supercell | r2scan+rvv10 | 420 eV | 79 | one point | +1 | −1656.38307 | 0.868 0.939 3.381 3.691 |
| VASP | supercell | r2scan+rvv10 | 420 eV | 79 | one point | -1 | −1651.14371 | 1.430 2.278 3.622 3.638 |
| VASP | supercell | r2scan+rvv10 | 420 eV | 79 | one point |  | −1653.69222 | 0.895 2.172 3.688 3.771; 0.890 0.953 3.053 3.698 |
| VASP | supercell | pbesol | 300 eV | 80 | one point |  | −337.83807 | 1.214 1.252 3.627 3.704 |
